# Thermodynamic integration for ZnCl2: Mn2Zn3Cu2Ni2Cl18

Its self-consistent runs, the preliminary ones and those for corrections included. Energies and band edges depend on the program, functional, cutoff and k-points
| Program | Functional | Cutoff (eV) | Cell | Å³/atom | k-points | Energy (eV) | Pressure (GPa) | Largest force (eV/Å) |
| --- | --- | --- | --- | --- | --- | --- | --- | --- |
| VASP | r2scan+rvv10 | 600 | Zn2Cl4 | 23.571 | 18 | −48.38874 | 0.069 | 0.0025 |
| VASP | r2scan+rvv10 | 600 | Zn16Cl32 | 23.861 | 5 | −381.15131 | 1.579 | 4.5047 |
| VASP | r2scan+rvv10 | 600 | Zn10Cl20 | 25.304 | 4 | −236.02369 | −0.526 | 2.9915 |
| VASP | r2scan+rvv10 | 600 | Zn10Cl20 | 30.570 | 4 | −230.78927 | −0.675 | 3.4383 |
| VASP | r2scan+rvv10 | 600 | Zn8Cl16 | 23.326 | 5 | −192.49627 | 0.812 | 1.8847 |
| VASP | r2scan+rvv10 | 600 | Zn16Cl32 | 28.461 | 5 | −373.55264 | −0.542 | 2.5863 |
| VASP | r2scan+rvv10 | 600 | Zn10Cl20 | 31.123 | 4 | −229.97058 | 2.240 | 6.2568 |
| VASP | r2scan+rvv10 | 600 | Zn10Cl20 | 23.465 | 4 | −240.14152 | 0.714 | 1.4367 |
| VASP | r2scan+rvv10 | 600 | Zn8Cl16 | 25.253 | 5 | −190.73555 | 0.685 | 2.0999 |
| VASP | r2scan+rvv10 | 600 | Zn16Cl32 | 22.814 | 5 | −385.73016 | 1.328 | 1.1199 |
| VASP | r2scan+rvv10 | 600 | Zn10Cl20 | 24.930 | 4 | −240.05646 | 0.272 | 1.8679 |
| VASP | r2scan+rvv10 | 600 | Zn10Cl20 | 25.266 | 4 | −238.42981 | 0.111 | 2.7768 |
| VASP | r2scan+rvv10 | 600 | Zn8Cl16 | 27.584 | 5 | −186.86191 | −0.899 | 2.3340 |
| VASP | r2scan+rvv10 | 600 | Zn16Cl32 | 24.441 | 5 | −382.90665 | 0.798 | 2.8297 |
| VASP | r2scan+rvv10 | 600 | Zn10Cl20 | 25.405 | 4 | −236.72352 | −0.460 | 2.0442 |
| VASP | r2scan+rvv10 | 600 | Zn10Cl20 | 31.015 | 4 | −231.38083 | −0.462 | 1.9956 |
